# Thermoelectric transport: Si3Ge3C10Se2S2N20F20, polymorph S4

The nominal charges in Si3Ge3C10Se2S2N20F20 are Si +4, Ge +4, C +4, Se +4, S +4, N -3 and F -1.

Seebeck coefficient from the bands alone at 300 K, by net doping, for S4 with a gap of 2.92 eV, in μV/K (VASP, r²SCAN without spin–orbit coupling; BoltzTraP2; ± is the largest change with a tenth of the k-points left out)
| State | Carriers | 10¹⁸ per cm³ | 10¹⁹ | 10²⁰ | 10¹⁹, with the rate following the density of states |
| --- | --- | --- | --- | --- | --- |
| S4 | holes | +522 | +322 ± 1 | +111 | +362 |
| S4 | electrons (too heavy for band transport) | −649 | −450 ± 1 | −248 | −463 |

No power factor or zT
Neither is given for holes and electrons, since their scattering wasn't calculated.
